# Ordering by a cluster expansion and Monte Carlo: AlCrGaAgBr8O

DFT here is VASP in r²SCAN+rVV10.

## The cells

The lattice of AlCrGaAgBr8O (F1), in its primitive cell (Å, degrees and fractional coordinates), with the shared sites' fillings Al 0.333, Cr 0.333, Ga 0.333
P-1; a 7.640, b 8.434, c 13.608, α 73.5, β 73.7, γ 69.1
O 0.232 0.078 0.734
O 0.768 0.922 0.266
Ag 0.761 0.203 0.776
Ag 0.239 0.797 0.224
Al/Cr/Ga 0.734 0.925 0.408
Al/Cr/Ga 0.790 0.131 0.184
Al/Cr/Ga 0.266 0.075 0.592
Al/Cr/Ga 0.210 0.869 0.816
Al/Cr/Ga 0.208 0.293 0.748
Al/Cr/Ga 0.792 0.707 0.252
Br 0.224 0.775 0.661
Br 0.101 0.097 0.091
Br 0.575 0.258 0.080
Br 0.362 0.075 0.406
Br 0.899 0.903 0.909
Br 0.776 0.225 0.339
Br 0.638 0.925 0.594
Br 0.425 0.742 0.920
Br 0.610 0.690 0.148
Br 0.666 0.629 0.432
Br 0.934 0.214 0.580
Br 0.390 0.310 0.852
Br 0.099 0.555 0.188
Br 0.066 0.786 0.420
Br 0.334 0.371 0.568
Br 0.901 0.445 0.812

The last line of VASP's OSZICAR on the fine mesh, in eV for the primitive cell
F1-1, 26 atoms: 1 F= -.35646478E+03 E0= -.35646478E+03  d E =-.333173E-23  mag=     6.0001
F1-3, 52 atoms: 1 F= -.71292022E+03 E0= -.71292022E+03  d E =-.112890E-30  mag=    12.0000
O3, 26 atoms: 1 F= -.35645613E+03 E0= -.35645613E+03  d E =-.601459E-28  mag=     6.0000
F1-7, 52 atoms: 1 F= -.71291193E+03 E0= -.71291193E+03  d E =-.183692E-24  mag=    11.9996
O5, 26 atoms: 1 F= -.35645149E+03 E0= -.35645149E+03  d E =-.506278E-14  mag=     6.0000
F1-20, 52 atoms: 1 F= -.71289670E+03 E0= -.71289670E+03  d E =-.953588E-19  mag=    11.9999
O7, 26 atoms: 1 F= -.35644149E+03 E0= -.35644149E+03  d E =-.332002E-46  mag=     6.0000
O8, 26 atoms: 1 F= -.35523958E+03 E0= -.35523958E+03  d E =-.125498E-43  mag=     6.0000
O9, 26 atoms: 1 F= -.35523828E+03 E0= -.35523828E+03  d E =-.263124E-14  mag=     5.9996
O10, 26 atoms: 1 F= -.35514729E+03 E0= -.35514729E+03  d E =-.117755E-10  mag=     6.0000
O11, 26 atoms: 1 F= -.35510965E+03 E0= -.35510965E+03  d E =-.909653E-17  mag=     5.9997
O12, 26 atoms: 1 F= -.35504551E+03 E0= -.35504551E+03  d E =-.161809E-16  mag=     6.0000
O13, 26 atoms: 1 F= -.35502597E+03 E0= -.35502597E+03  d E =-.187219E-22  mag=     6.0000
O14, 26 atoms: 1 F= -.35497666E+03 E0= -.35497666E+03  d E =-.131803E-48  mag=     6.0000
F1-SQS, 52 atoms: 1 F= -.70893461E+03 E0= -.70893461E+03  d E =-.835105E-75  mag=    12.0001

Orderings in DFT, in meV per atom from the lowest. Those without an earlier name are named O with their rank
| Ordering | Atoms | Space group | Volume (Å³/atom) | Gap in r²SCAN+rVV10 (eV) | DFT | Predicted with it left out |
| --- | --- | --- | --- | --- | --- | --- |
| F1-1 | 26 | P-1 | 29.40 | 1.845 | 0.00 | 0.08 |
| F1-3 | 52 | P1 | 29.39 | 1.841 | 0.18 | 0.18 |
| O3 | 26 | P1 | 29.44 | 1.831 | 0.33 | 0.34 |
| F1-7 | 52 | P-1 | 29.41 | 1.839 | 0.34 | 0.35 |
| O5 | 26 | P1 | 29.35 | 1.818 | 0.51 | 0.45 |
| F1-20 | 52 | P1 | 29.39 | 1.835 | 0.63 | 0.63 |
| O7 | 26 | P-1 | 29.44 | 1.829 | 0.90 | 0.97 |
| O8 | 26 | P1 | 29.35 | 1.477 | 47.12 | 51.53 |
| O9 | 26 | P1 | 29.30 | 1.497 | 47.17 | 46.27 |
| O10 | 26 | P1 | 29.39 | 1.477 | 50.67 | 49.02 |
| O11 | 26 | P1 | 29.39 | 1.312 | 52.12 | 49.50 |
| O12 | 26 | P1 | 29.64 | 1.225 | 54.59 | 50.70 |
| O13 | 26 | P1 | 29.81 | 1.213 | 55.34 | 50.93 |
| O14 | 26 | P1 | 29.38 | 1.227 | 57.24 | 55.66 |
| F1-SQS | 52 | P1 | 28.58 | 0.987 | 76.83 | 85.77 |

## The lowest new orderings as DFT relaxed them

O3: a 7.697, b 8.474, c 13.280, α 73.4, β 74.3, γ 70.0
O 0.224 0.084 0.742
O 0.780 0.912 0.255
Ag 0.763 0.209 0.764
Ag 0.242 0.790 0.235
Cr 0.719 0.924 0.409
Al 0.808 0.112 0.179
Cr 0.283 0.072 0.591
Ga 0.192 0.876 0.826
Ga 0.204 0.304 0.749
Al 0.798 0.702 0.252
Br 0.231 0.775 0.665
Br 0.113 0.087 0.088
Br 0.583 0.265 0.083
Br 0.375 0.059 0.398
Br 0.881 0.911 0.914
Br 0.771 0.220 0.334
Br 0.629 0.936 0.601
Br 0.424 0.728 0.921
Br 0.607 0.680 0.154
Br 0.677 0.628 0.438
Br 0.953 0.202 0.569
Br 0.399 0.317 0.851
Br 0.099 0.542 0.199
Br 0.050 0.795 0.430
Br 0.329 0.369 0.560
Br 0.897 0.461 0.802
Energy 0.33 meV per atom.

O5: a 7.683, b 8.468, c 13.252, α 73.7, β 74.4, γ 70.0
O 0.223 0.088 0.743
O 0.780 0.914 0.257
Ag 0.759 0.215 0.763
Ag 0.243 0.793 0.236
Cr 0.719 0.924 0.409
Al 0.808 0.112 0.179
Cr 0.283 0.073 0.592
Ga 0.190 0.878 0.825
Al 0.205 0.296 0.749
Ga 0.803 0.692 0.250
Br 0.229 0.778 0.664
Br 0.114 0.086 0.088
Br 0.583 0.264 0.083
Br 0.374 0.061 0.398
Br 0.878 0.914 0.912
Br 0.772 0.220 0.334
Br 0.628 0.936 0.602
Br 0.423 0.729 0.920
Br 0.606 0.679 0.150
Br 0.675 0.628 0.439
Br 0.952 0.204 0.569
Br 0.394 0.319 0.849
Br 0.110 0.535 0.199
Br 0.050 0.793 0.431
Br 0.327 0.369 0.563
Br 0.903 0.458 0.802
Energy 0.51 meV per atom.

O7: a 7.696, b 8.468, c 13.302, α 73.6, β 74.3, γ 69.7
O 0.223 0.082 0.744
O 0.779 0.915 0.257
Ag 0.760 0.208 0.764
Ag 0.243 0.790 0.236
Cr 0.719 0.925 0.409
Al 0.807 0.113 0.180
Cr 0.283 0.072 0.592
Al 0.194 0.884 0.821
Ga 0.202 0.303 0.751
Ga 0.801 0.694 0.250
Br 0.233 0.775 0.666
Br 0.113 0.087 0.089
Br 0.582 0.267 0.082
Br 0.373 0.061 0.399
Br 0.889 0.910 0.912
Br 0.769 0.222 0.334
Br 0.629 0.936 0.601
Br 0.419 0.730 0.918
Br 0.605 0.682 0.149
Br 0.675 0.628 0.438
Br 0.952 0.203 0.570
Br 0.397 0.314 0.852
Br 0.109 0.536 0.198
Br 0.050 0.794 0.430
Br 0.327 0.369 0.562
Br 0.894 0.460 0.802
Energy 0.90 meV per atom.

O8: a 7.497, b 8.538, c 13.304, α 73.9, β 76.6, γ 70.7
O 0.259 0.078 0.740
O 0.781 0.911 0.265
Ag 0.696 0.231 0.770
Ag 0.251 0.797 0.238
Al 0.738 0.913 0.407
Al 0.808 0.108 0.184
Cr 0.318 0.065 0.593
Ga 0.187 0.886 0.820
Cr 0.151 0.314 0.725
Ga 0.804 0.693 0.250
Br 0.223 0.792 0.657
Br 0.109 0.079 0.088
Br 0.567 0.253 0.091
Br 0.384 0.060 0.401
Br 0.867 0.927 0.894
Br 0.798 0.210 0.336
Br 0.664 0.908 0.599
Br 0.405 0.719 0.926
Br 0.607 0.695 0.140
Br 0.667 0.624 0.432
Br 0.976 0.258 0.590
Br 0.333 0.351 0.839
Br 0.112 0.538 0.203
Br 0.069 0.769 0.432
Br 0.401 0.338 0.564
Br 0.857 0.441 0.824
Energy 47.12 meV per atom.

O9: a 7.546, b 8.524, c 13.236, α 74.1, β 76.2, γ 70.5
O 0.252 0.078 0.743
O 0.778 0.907 0.265
Ag 0.709 0.241 0.780
Ag 0.246 0.781 0.235
Al 0.736 0.909 0.406
Ga 0.809 0.115 0.180
Cr 0.315 0.066 0.593
Al 0.189 0.894 0.818
Cr 0.157 0.315 0.727
Ga 0.797 0.693 0.246
Br 0.214 0.796 0.660
Br 0.118 0.078 0.088
Br 0.565 0.259 0.088
Br 0.381 0.059 0.401
Br 0.877 0.932 0.899
Br 0.796 0.205 0.341
Br 0.658 0.902 0.599
Br 0.402 0.720 0.921
Br 0.603 0.694 0.135
Br 0.663 0.621 0.429
Br 0.978 0.267 0.592
Br 0.343 0.346 0.842
Br 0.104 0.534 0.196
Br 0.065 0.762 0.431
Br 0.406 0.334 0.566
Br 0.868 0.452 0.828
Energy 47.17 meV per atom.

O10: a 7.541, b 8.544, c 13.254, α 74.2, β 76.1, γ 70.5
O 0.222 0.093 0.742
O 0.752 0.918 0.256
Ag 0.758 0.219 0.770
Ag 0.293 0.755 0.222
Cr 0.687 0.932 0.406
Al 0.816 0.102 0.182
Ga 0.262 0.088 0.591
Ga 0.191 0.884 0.823
Al 0.209 0.296 0.755
Cr 0.845 0.681 0.273
Br 0.201 0.792 0.663
Br 0.130 0.062 0.101
Br 0.603 0.276 0.079
Br 0.346 0.099 0.395
Br 0.882 0.919 0.914
Br 0.792 0.199 0.340
Br 0.620 0.939 0.597
Br 0.438 0.737 0.913
Br 0.660 0.649 0.159
Br 0.593 0.665 0.433
Br 0.930 0.237 0.571
Br 0.396 0.306 0.864
Br 0.135 0.545 0.172
Br 0.023 0.729 0.410
Br 0.338 0.379 0.575
Br 0.907 0.459 0.805
Energy 50.67 meV per atom.

O11: a 7.610, b 8.406, c 13.382, α 74.3, β 75.0, γ 70.7
O 0.234 0.088 0.730
O 0.776 0.907 0.258
Ag 0.765 0.246 0.761
Ag 0.240 0.786 0.235
Cr 0.721 0.918 0.408
Ga 0.806 0.118 0.178
Al 0.287 0.075 0.591
Ga 0.189 0.883 0.820
Cr 0.194 0.313 0.742
Al 0.794 0.699 0.249
Br 0.217 0.774 0.666
Br 0.118 0.084 0.090
Br 0.564 0.260 0.089
Br 0.371 0.057 0.403
Br 0.877 0.931 0.907
Br 0.778 0.214 0.338
Br 0.632 0.923 0.600
Br 0.422 0.739 0.915
Br 0.604 0.678 0.148
Br 0.671 0.624 0.431
Br 0.956 0.218 0.570
Br 0.400 0.312 0.846
Br 0.096 0.539 0.195
Br 0.054 0.783 0.429
Br 0.360 0.361 0.559
Br 0.903 0.430 0.848
Energy 52.12 meV per atom.

O12: a 7.654, b 8.358, c 13.713, α 73.2, β 73.6, γ 69.5
O 0.235 0.069 0.737
O 0.770 0.918 0.265
Ag 0.774 0.167 0.774
Ag 0.242 0.797 0.236
Al 0.719 0.929 0.403
Ga 0.802 0.131 0.179
Cr 0.276 0.072 0.589
Cr 0.226 0.852 0.815
Ga 0.206 0.292 0.751
Al 0.794 0.708 0.253
Br 0.212 0.778 0.656
Br 0.114 0.096 0.091
Br 0.571 0.265 0.085
Br 0.367 0.070 0.400
Br 0.915 0.885 0.915
Br 0.764 0.236 0.333
Br 0.628 0.930 0.590
Br 0.433 0.760 0.928
Br 0.609 0.697 0.151
Br 0.668 0.624 0.431
Br 0.939 0.212 0.577
Br 0.403 0.310 0.847
Br 0.100 0.552 0.197
Br 0.046 0.797 0.426
Br 0.322 0.370 0.567
Br 0.895 0.439 0.812
Energy 54.59 meV per atom.

O13: a 7.660, b 8.400, c 13.695, α 73.3, β 73.7, γ 69.6
O 0.231 0.078 0.742
O 0.770 0.925 0.271
Ag 0.760 0.200 0.767
Ag 0.228 0.825 0.230
Al 0.733 0.927 0.409
Cr 0.776 0.141 0.186
Cr 0.288 0.069 0.594
Ga 0.200 0.866 0.822
Al 0.206 0.289 0.749
Ga 0.794 0.704 0.253
Br 0.241 0.768 0.664
Br 0.087 0.103 0.086
Br 0.571 0.229 0.073
Br 0.379 0.067 0.405
Br 0.887 0.896 0.907
Br 0.791 0.223 0.341
Br 0.640 0.928 0.596
Br 0.430 0.725 0.917
Br 0.598 0.697 0.152
Br 0.677 0.623 0.435
Br 0.954 0.200 0.576
Br 0.392 0.312 0.847
Br 0.104 0.561 0.190
Br 0.061 0.786 0.427
Br 0.331 0.367 0.569
Br 0.900 0.449 0.802
Energy 55.34 meV per atom.

O14: a 7.618, b 8.371, c 13.448, α 74.1, β 74.9, γ 70.5
O 0.225 0.089 0.744
O 0.774 0.909 0.265
Ag 0.760 0.213 0.764
Ag 0.234 0.760 0.234
Ga 0.721 0.920 0.415
Al 0.808 0.107 0.184
Cr 0.283 0.078 0.595
Ga 0.195 0.876 0.824
Al 0.207 0.297 0.754
Cr 0.802 0.684 0.257
Br 0.229 0.780 0.663
Br 0.113 0.072 0.090
Br 0.579 0.256 0.089
Br 0.373 0.075 0.403
Br 0.882 0.910 0.908
Br 0.788 0.230 0.328
Br 0.634 0.939 0.603
Br 0.436 0.733 0.913
Br 0.599 0.693 0.150
Br 0.649 0.630 0.442
Br 0.952 0.212 0.572
Br 0.398 0.316 0.854
Br 0.095 0.568 0.153
Br 0.056 0.781 0.428
Br 0.331 0.373 0.571
Br 0.905 0.459 0.805
Energy 57.24 meV per atom.

## Every temperature

Canonical Monte Carlo (mchammer), cooling 16 boxes of 12×6×4 cells with 1728 shared sites, for about 116 kept sweeps at each temperature. Energies are from the lowest ordering in DFT, and ± is the standard error over the boxes. Vibrations are left out. The random limit, as the mean of 60 random fillings of one box, has 63.61 meV per atom (its height over that ordering's fitted energy varies by ± 2.23 over refits), and an entropy of 0.2535 k per atom, from which the rest is integrated. Its error grows on cooling, and can take it below zero
| T (K) | Energy (meV/atom) | Heat capacity (k per shared site) | Entropy (k/atom) | Free energy (meV/atom) |
| --- | --- | --- | --- | --- |
| 40000 | 59.45 ± 0.04 | 0.006 ± 0.000 | 0.2529 | −812.36 |
| 16000 | 52.10 ± 0.04 | 0.038 ± 0.001 | 0.2492 | −291.48 |
| 9000 | 42.29 ± 0.05 | 0.124 ± 0.005 | 0.2393 | −143.31 |
| 6000 | 31.86 ± 0.06 | 0.265 ± 0.019 | 0.2225 | −83.18 |
| 4000 | 19.32 ± 0.04 | 0.381 ± 0.011 | 0.1922 | −46.92 |
| 3803 | 17.74 ± 0.04 | 0.383 ± 0.009 | 0.1875 | −43.70 |
| 3650 | 16.46 ± 0.04 | 0.403 ± 0.010 | 0.1835 | −41.26 |
| 3498 | 15.23 ± 0.03 | 0.420 ± 0.011 | 0.1795 | −38.88 |
| 3346 | 13.96 ± 0.03 | 0.400 ± 0.010 | 0.1752 | −36.55 |
| 3194 | 12.69 ± 0.02 | 0.408 ± 0.013 | 0.1707 | −34.29 |
| 3000 | 11.02 ± 0.02 | 0.422 ± 0.016 | 0.1644 | −31.49 |
| 2890 | 10.12 ± 0.03 | 0.403 ± 0.013 | 0.1609 | −29.94 |
| 2738 | 8.85 ± 0.03 | 0.410 ± 0.015 | 0.1556 | −27.87 |
| 2586 | 7.65 ± 0.03 | 0.395 ± 0.017 | 0.1504 | −25.86 |
| 2400 | 6.22 ± 0.03 | 0.357 ± 0.025 | 0.1437 | −23.50 |
| 2000 | 3.51 ± 0.05 | 0.257 ± 0.029 | 0.1293 | −18.78 |
| 1700 | 2.09 ± 0.06 | 0.171 ± 0.027 | 0.1204 | −15.54 |
| 1450 | 1.27 ± 0.04 | 0.060 ± 0.011 | 0.1142 | −13.01 |
| 1200 | 0.83 ± 0.04 | 0.033 ± 0.010 | 0.1104 | −10.58 |
| 1050 | 0.63 ± 0.03 | 0.016 ± 0.004 | 0.1083 | −9.17 |
| 900 | 0.55 ± 0.03 | 0.007 ± 0.003 | 0.1073 | −7.78 |
| 780 | 0.50 ± 0.03 | 0.010 ± 0.005 | 0.1067 | −6.67 |
| 680 | 0.43 ± 0.02 | 0.007 ± 0.003 | 0.1056 | −5.75 |
| 600 | 0.42 ± 0.02 | 0.007 ± 0.004 | 0.1054 | −5.03 |
| 520 | 0.40 ± 0.01 | 0.009 ± 0.006 | 0.1049 | −4.30 |
| 450 | 0.38 ± 0.01 | 0.018 ± 0.010 | 0.1044 | −3.67 |
| 390 | 0.36 ± 0.00 | 0.005 ± 0.000 | 0.1040 | −3.13 |
| 340 | 0.36 ± 0.00 | 0.006 ± 0.000 | 0.1038 | −2.68 |
| 300 | 0.35 ± 0.00 | 0.008 ± 0.000 | 0.1036 | −2.33 |
| 260 | 0.34 ± 0.00 | 0.010 ± 0.000 | 0.1033 | −1.97 |
| 225 | 0.34 ± 0.00 | 0.013 ± 0.000 | 0.1029 | −1.66 |
| 195 | 0.33 ± 0.00 | 0.016 ± 0.001 | 0.1024 | −1.39 |
| 170 | 0.32 ± 0.00 | 0.022 ± 0.001 | 0.1018 | −1.17 |
| 145 | 0.31 ± 0.00 | 0.029 ± 0.001 | 0.1009 | −0.95 |
| 125 | 0.29 ± 0.00 | 0.037 ± 0.001 | 0.0997 | −0.78 |
| 105 | 0.27 ± 0.00 | 0.050 ± 0.002 | 0.0979 | −0.61 |
| 90 | 0.26 ± 0.00 | 0.061 ± 0.002 | 0.0960 | −0.49 |
| 75 | 0.24 ± 0.00 | 0.082 ± 0.004 | 0.0931 | −0.36 |
| 62 | 0.21 ± 0.00 | 0.103 ± 0.005 | 0.0890 | −0.26 |
| 50 | 0.19 ± 0.00 | 0.131 ± 0.006 | 0.0830 | −0.17 |
| 40 | 0.16 ± 0.00 | 0.149 ± 0.008 | 0.0754 | −0.10 |

Order of Al/Cr/Ga in those boxes. α is the Warren–Cowley parameter of a shell, with its number of neighbours: negative where unlike neighbours are commoner than by chance. The strongest wave's share of the occupations' variance, and the correlation beyond a quarter of the box along each axis (a root mean square), are near 0 without long-range order. Both leave out the order that comes from each element's preference for kinds of site, which the next table has, so they are also 0 in a crystal that is fully ordered in that way
| T (K) | α at 3.04 Å (1.33) | α at 3.43 Å (0.667) | α at 3.76 Å (0.333) | α at 5.20 Å (0.667) | α at 5.70 Å (0.333) | Strongest wave | Far along a | Far along b | Far along c |
| --- | --- | --- | --- | --- | --- | --- | --- | --- | --- |
| 40000 | −0.003 | 0.008 | 0.011 | 0.010 | 0.007 | 0.013 | 0.02 | 0.02 | 0.02 |
| 16000 | −0.020 | 0.020 | 0.048 | 0.028 | 0.007 | 0.013 | 0.02 | 0.02 | 0.02 |
| 9000 | −0.063 | 0.047 | 0.139 | 0.057 | 0.035 | 0.013 | 0.02 | 0.02 | 0.02 |
| 6000 | −0.129 | 0.079 | 0.286 | 0.093 | 0.072 | 0.012 | 0.02 | 0.02 | 0.02 |
| 4000 | −0.249 | 0.133 | 0.524 | 0.146 | 0.141 | 0.011 | 0.02 | 0.02 | 0.02 |
| 3803 | −0.266 | 0.140 | 0.558 | 0.152 | 0.148 | 0.011 | 0.02 | 0.02 | 0.02 |
| 3650 | −0.281 | 0.147 | 0.584 | 0.157 | 0.157 | 0.011 | 0.02 | 0.02 | 0.02 |
| 3498 | −0.295 | 0.154 | 0.612 | 0.163 | 0.164 | 0.011 | 0.02 | 0.02 | 0.02 |
| 3346 | −0.310 | 0.163 | 0.642 | 0.168 | 0.170 | 0.011 | 0.02 | 0.02 | 0.02 |
| 3194 | −0.326 | 0.169 | 0.672 | 0.175 | 0.180 | 0.011 | 0.02 | 0.02 | 0.02 |
| 3000 | −0.348 | 0.179 | 0.712 | 0.184 | 0.190 | 0.011 | 0.02 | 0.02 | 0.02 |
| 2890 | −0.359 | 0.185 | 0.733 | 0.189 | 0.194 | 0.011 | 0.02 | 0.02 | 0.02 |
| 2738 | −0.377 | 0.193 | 0.766 | 0.197 | 0.200 | 0.010 | 0.02 | 0.02 | 0.02 |
| 2586 | −0.392 | 0.202 | 0.797 | 0.202 | 0.209 | 0.010 | 0.02 | 0.02 | 0.02 |
| 2400 | −0.413 | 0.211 | 0.833 | 0.210 | 0.217 | 0.010 | 0.02 | 0.02 | 0.02 |
| 2000 | −0.452 | 0.231 | 0.908 | 0.227 | 0.236 | 0.010 | 0.02 | 0.02 | 0.02 |
| 1700 | −0.473 | 0.240 | 0.949 | 0.237 | 0.242 | 0.010 | 0.02 | 0.02 | 0.02 |
| 1450 | −0.486 | 0.248 | 0.973 | 0.243 | 0.247 | 0.010 | 0.02 | 0.02 | 0.02 |
| 1200 | −0.493 | 0.251 | 0.987 | 0.245 | 0.249 | 0.010 | 0.02 | 0.02 | 0.02 |
| 1050 | −0.496 | 0.252 | 0.993 | 0.245 | 0.247 | 0.010 | 0.02 | 0.02 | 0.02 |
| 900 | −0.497 | 0.255 | 0.995 | 0.246 | 0.253 | 0.010 | 0.02 | 0.02 | 0.02 |
| 780 | −0.498 | 0.254 | 0.996 | 0.246 | 0.252 | 0.010 | 0.02 | 0.02 | 0.02 |
| 680 | −0.499 | 0.260 | 0.998 | 0.247 | 0.250 | 0.010 | 0.02 | 0.02 | 0.02 |
| 600 | −0.499 | 0.258 | 0.998 | 0.247 | 0.255 | 0.010 | 0.02 | 0.02 | 0.02 |
| 520 | −0.500 | 0.260 | 0.999 | 0.246 | 0.252 | 0.010 | 0.02 | 0.02 | 0.02 |
| 450 | −0.500 | 0.262 | 1.000 | 0.246 | 0.256 | 0.010 | 0.02 | 0.02 | 0.02 |
| 390 | −0.500 | 0.262 | 1.000 | 0.245 | 0.253 | 0.010 | 0.01 | 0.02 | 0.01 |
| 340 | −0.500 | 0.265 | 1.000 | 0.241 | 0.256 | 0.010 | 0.02 | 0.02 | 0.02 |
| 300 | −0.500 | 0.263 | 1.000 | 0.245 | 0.254 | 0.010 | 0.02 | 0.02 | 0.02 |
| 260 | −0.500 | 0.264 | 1.000 | 0.240 | 0.262 | 0.010 | 0.02 | 0.02 | 0.02 |
| 225 | −0.500 | 0.265 | 1.000 | 0.234 | 0.265 | 0.010 | 0.02 | 0.02 | 0.01 |
| 195 | −0.500 | 0.265 | 1.000 | 0.230 | 0.272 | 0.009 | 0.02 | 0.01 | 0.02 |
| 170 | −0.500 | 0.263 | 1.000 | 0.226 | 0.273 | 0.009 | 0.01 | 0.01 | 0.02 |
| 145 | −0.500 | 0.257 | 1.000 | 0.218 | 0.283 | 0.009 | 0.01 | 0.01 | 0.02 |
| 125 | −0.500 | 0.257 | 1.000 | 0.211 | 0.290 | 0.009 | 0.01 | 0.01 | 0.02 |
| 105 | −0.500 | 0.245 | 1.000 | 0.193 | 0.310 | 0.009 | 0.01 | 0.02 | 0.01 |
| 90 | −0.500 | 0.236 | 1.000 | 0.179 | 0.327 | 0.009 | 0.01 | 0.01 | 0.01 |
| 75 | −0.500 | 0.211 | 1.000 | 0.150 | 0.353 | 0.008 | 0.01 | 0.01 | 0.01 |
| 62 | −0.500 | 0.183 | 1.000 | 0.114 | 0.387 | 0.008 | 0.01 | 0.01 | 0.01 |
| 50 | −0.500 | 0.124 | 1.000 | 0.062 | 0.444 | 0.007 | 0.01 | 0.01 | 0.01 |
| 40 | −0.500 | 0.056 | 1.000 | −0.003 | 0.507 | 0.006 | 0.01 | 0.01 | 0.01 |

The three sizes side by side, as 4×4×2 / 6×6×4 / 12×6×4 cells, with about 2667 / 418 / 116 kept sweeps at each temperature. A larger box whose energy stays above a smaller one's may have fallen out of equilibrium, and its entropy is then too high
| T (K) | Energy (meV/atom) | Heat capacity (k per shared site) | Strongest wave of Al/Cr/Ga |
| --- | --- | --- | --- |
| 40000 | 59.49 / 59.48 / 59.45 | 0.01 / 0.01 / 0.01 | 0.10 / 0.03 / 0.01 |
| 16000 | 52.06 / 52.22 / 52.10 | 0.04 / 0.04 / 0.04 | 0.09 / 0.02 / 0.01 |
| 9000 | 42.25 / 42.45 / 42.29 | 0.12 / 0.13 / 0.12 | 0.09 / 0.02 / 0.01 |
| 6000 | 31.80 / 31.81 / 31.86 | 0.24 / 0.25 / 0.26 | 0.09 / 0.02 / 0.01 |
| 4000 | 19.05 / 19.27 / 19.32 | 0.39 / 0.38 / 0.38 | 0.08 / 0.02 / 0.01 |
| 3803 | 17.39 / 17.64 / 17.74 | 0.40 / 0.40 / 0.38 | 0.07 / 0.02 / 0.01 |
| 3650 | 16.21 / 16.38 / 16.46 | 0.40 / 0.42 / 0.40 | 0.07 / 0.02 / 0.01 |
| 3498 | 15.00 / 15.12 / 15.23 | 0.42 / 0.41 / 0.42 | 0.07 / 0.02 / 0.01 |
| 3346 | 13.67 / 13.90 / 13.96 | 0.41 / 0.41 / 0.40 | 0.07 / 0.02 / 0.01 |
| 3194 | 12.42 / 12.59 / 12.69 | 0.43 / 0.42 / 0.41 | 0.07 / 0.02 / 0.01 |
| 3000 | 10.69 / 11.00 / 11.02 | 0.40 / 0.43 / 0.42 | 0.07 / 0.02 / 0.01 |
| 2890 | 9.85 / 10.05 / 10.12 | 0.43 / 0.40 / 0.40 | 0.07 / 0.02 / 0.01 |
| 2738 | 8.64 / 8.81 / 8.85 | 0.40 / 0.41 / 0.41 | 0.07 / 0.02 / 0.01 |
| 2586 | 7.26 / 7.61 / 7.65 | 0.39 / 0.40 / 0.39 | 0.07 / 0.02 / 0.01 |
| 2400 | 5.94 / 6.10 / 6.22 | 0.36 / 0.37 / 0.36 | 0.07 / 0.02 / 0.01 |
| 2000 | 3.18 / 3.45 / 3.51 | 0.29 / 0.27 / 0.26 | 0.06 / 0.02 / 0.01 |
| 1700 | 1.53 / 1.97 / 2.09 | 0.20 / 0.18 / 0.17 | 0.06 / 0.02 / 0.01 |
| 1450 | 0.70 / 1.11 / 1.27 | 0.09 / 0.10 / 0.06 | 0.06 / 0.02 / 0.01 |
| 1200 | 0.44 / 0.63 / 0.83 | 0.03 / 0.04 / 0.03 | 0.06 / 0.02 / 0.01 |
| 1050 | 0.39 / 0.43 / 0.63 | 0.00 / 0.01 / 0.02 | 0.06 / 0.02 / 0.01 |
| 900 | 0.38 / 0.38 / 0.55 | 0.00 / 0.00 / 0.01 | 0.06 / 0.02 / 0.01 |
| 780 | 0.38 / 0.38 / 0.50 | 0.00 / 0.00 / 0.01 | 0.06 / 0.02 / 0.01 |
| 680 | 0.38 / 0.38 / 0.43 | 0.00 / 0.00 / 0.01 | 0.06 / 0.02 / 0.01 |
| 600 | 0.38 / 0.38 / 0.42 | 0.00 / 0.00 / 0.01 | 0.06 / 0.02 / 0.01 |
| 520 | 0.37 / 0.37 / 0.40 | 0.00 / 0.00 / 0.01 | 0.06 / 0.02 / 0.01 |
| 450 | 0.37 / 0.37 / 0.38 | 0.00 / 0.00 / 0.02 | 0.06 / 0.02 / 0.01 |
| 390 | 0.36 / 0.36 / 0.36 | 0.00 / 0.00 / 0.00 | 0.06 / 0.02 / 0.01 |
| 340 | 0.36 / 0.36 / 0.36 | 0.01 / 0.01 / 0.01 | 0.06 / 0.02 / 0.01 |
| 300 | 0.35 / 0.35 / 0.35 | 0.01 / 0.01 / 0.01 | 0.06 / 0.02 / 0.01 |
| 260 | 0.34 / 0.34 / 0.34 | 0.01 / 0.01 / 0.01 | 0.06 / 0.02 / 0.01 |
| 225 | 0.34 / 0.34 / 0.34 | 0.01 / 0.01 / 0.01 | 0.06 / 0.02 / 0.01 |
| 195 | 0.33 / 0.33 / 0.33 | 0.02 / 0.02 / 0.02 | 0.06 / 0.02 / 0.01 |
| 170 | 0.32 / 0.32 / 0.32 | 0.02 / 0.02 / 0.02 | 0.06 / 0.02 / 0.01 |
| 145 | 0.31 / 0.30 / 0.31 | 0.03 / 0.03 / 0.03 | 0.06 / 0.02 / 0.01 |
| 125 | 0.29 / 0.29 / 0.29 | 0.04 / 0.04 / 0.04 | 0.06 / 0.02 / 0.01 |
| 105 | 0.27 / 0.27 / 0.27 | 0.05 / 0.05 / 0.05 | 0.06 / 0.02 / 0.01 |
| 90 | 0.26 / 0.26 / 0.26 | 0.06 / 0.06 / 0.06 | 0.06 / 0.02 / 0.01 |
| 75 | 0.24 / 0.24 / 0.24 | 0.08 / 0.08 / 0.08 | 0.05 / 0.02 / 0.01 |
| 62 | 0.21 / 0.21 / 0.21 | 0.11 / 0.10 / 0.10 | 0.05 / 0.01 / 0.01 |
| 50 | 0.19 / 0.19 / 0.19 | 0.13 / 0.13 / 0.13 | 0.05 / 0.01 / 0.01 |
| 40 | 0.16 / 0.16 / 0.16 | 0.16 / 0.16 / 0.15 | 0.04 / 0.01 / 0.01 |
